# Thermal expansion and heat capacity: Sr4Cu8Si5Se3O24, polymorph F2

The nominal charges in Sr4Cu8Si5Se3O24 are Sr +2, Cu +1, Si +4, Se +4 and O -2.

Thermal expansion and heat capacity of polymorph F2, from harmonic phonons in the learned potential
Polymorph F2's values are those of ordering F2-1 (P1, 44 atoms) alone. It stands for 100% of the weight at 300 K, which is its own and that of any other orderings that weren't calculated and are assigned to it. It is periodic, so disorder among the sites isn't included.
| At 300 K | Value | Error bar | The bar covers |
| --- | --- | --- | --- |
| Volume expansion, first order (10⁻⁶/K) | 32.6 | ±3.1 | supercell, mesh and strain; the two theories |
| Volume expansion, quasi-harmonic over volume (10⁻⁶/K) | 35.7 | ±3.2 | the two theories; the fit's range |
| Grüneisen parameter, αBV/Cv | 0.56 | ±0.05 | supercell, mesh and strain; the two theories |
| Cp (J/(K mol of atoms)) | 18.39 | ±0.02 | supercell, mesh and strain; the expansion's bar |
| Vibrational entropy (J/(K mol of atoms)) | 22.93 | ±0.01 | supercell, mesh and strain |
| Static bulk modulus (GPa) | 36.3 | ±0.1 | supercell, mesh and strain |
| Bulk modulus, quasi-harmonic over volume (GPa) | 33.4 | ±0.2 | the fit's range |
| Cp (J/(g K)) | 0.499 | ±0.001 | supercell, mesh and strain; the expansion's bar |
| Debye temperature of the hot limit, from the mean square frequency (K) | 916 | not calculated | nothing |

Linear expansion of F2 at 300 K, to first order (10⁻⁶/K)
| Run | Along a | Along b | Along c | Least principal value | Middle | Greatest |
| --- | --- | --- | --- | --- | --- | --- |
| Main | 17.2 | 6.1 | 15.1 | −1.4 | 15.1 | 18.9 |
| Repeated with other settings | 15.6 | 8.4 | 16.5 | −4.5 | 15.8 | 21.3 |

Against temperature
| T (K) | Volume expansion, first order (10⁻⁶/K) | Volume expansion, quasi-harmonic over volume (10⁻⁶/K) | Cp, first order (J/(g K)) | Bulk modulus, quasi-harmonic over volume (GPa) |
| --- | --- | --- | --- | --- |
| 100 | 22.1 | 23.7 | 0.260 | 35.1 |
| 200 | 29.7 | 32.0 | 0.408 | 34.3 |
| 300 | 32.6 | 35.7 | 0.499 | 33.4 |
| 400 | 34.0 | 38.0 | 0.557 | 32.5 |
| 600 | 35.4 | 41.1 | 0.618 | 30.7 |
| 900 | 36.1 | 44.8 | 0.655 | 28.0 |

Sources of the error bar on the first-order volume expansion of F2, added in quadrature
| Source | Arithmetic | Change (10⁻⁶/K) |
| --- | --- | --- |
| supercell, mesh and strain | 32.58 − 32.57 | 0.01 |
| the two theories | 35.68 − 32.57 | 3.11 |

Limits and warnings
No bar covers anharmonicity beyond the quasi-harmonic level or the functional's error.
For these phonons DFT's structure of F2 was relaxed afresh in the learned potential, which changed it by 3.7% in volume and up to 0.48 Å in an atom's place. The phonons are those of the result, which can differ from the search's structure too.
For Se in F2 44% of the rms force isn't harmonic at 600 K, so that element's motion is rough from there.
No separate long-range electric term is added to the phonons, so the splitting of longitudinal from transverse optical modes is missing at Γ and rough near it.
Values above room temperature assume that the phase survives.

Wall time and hardware
The relaxation and the phonons at rest, under strain and at each volume, with their tests, in the learned potential, for F2 (44 atoms in the cell): 180 s on one H100 and 20 CPU cores, both shared with up to five other calculations.
